# A pull to the peak of the stress for S6: Tl4Bi3Sb13

Its self-consistent runs, the preliminary ones and those for corrections included. Energies and band edges depend on the cutoff and k-points, and different programs and functionals share no zero
| Program | Functional | Cutoff (eV) | Cell | Å³/atom | k-points | Energy (eV) | Pressure (GPa) | Largest force (eV/Å) |
| --- | --- | --- | --- | --- | --- | --- | --- | --- |
| Our DFT code | r2scan+rvv10 | 500 | Tl8Bi6Sb26 | 31.024 | 19 | −335014.86592 | −0.001 | 0.0024 |
| Our DFT code | r2scan+rvv10 | 500 | Tl8Bi6Sb26 | 30.995 | 38 | −335014.88072 | −0.002 | 0.0055 |
| Our DFT code | r2scan+rvv10 | 500 | Tl8Bi6Sb26 | 31.130 | 31 | −335014.83461 | −0.160 | 0.0011 |
| Our DFT code | r2scan+rvv10 | 500 | Tl8Bi6Sb26 | 31.443 | 31 | −335014.80519 | −0.584 | 0.0008 |
| Our DFT code | r2scan+rvv10 | 500 | Tl8Bi6Sb26 | 31.443 | 31 | −335014.81743 | −0.483 | 0.0021 |
| Our DFT code | r2scan+rvv10 | 500 | Tl8Bi6Sb26 | 31.129 | 31 | −335014.81674 | −0.204 | 0.0016 |
| Our DFT code | r2scan+rvv10 | 500 | Tl8Bi6Sb26 | 31.129 | 31 | −335014.81983 | −0.211 | 0.0015 |
| Our DFT code | r2scan+rvv10 | 500 | Tl8Bi6Sb26 | 31.129 | 31 | −335014.82748 | −0.132 | 0.0011 |
| Our DFT code | r2scan+rvv10 | 500 | Tl8Bi6Sb26 | 31.206 | 31 | −335014.83778 | −0.211 | 0.0007 |
| Our DFT code | r2scan+rvv10 | 500 | Tl8Bi6Sb26 | 31.821 | 31 | −335014.52522 | −0.591 | 0.0010 |
| Our DFT code | r2scan+rvv10 | 500 | Tl8Bi6Sb26 | 31.880 | 31 | −335014.52804 | −0.678 | 0.0020 |
| Our DFT code | r2scan+rvv10 | 500 | Tl8Bi6Sb26 | 32.743 | 31 | −335013.75716 | −1.047 | 0.0004 |
| Our DFT code | r2scan+rvv10 | 500 | Tl8Bi6Sb26 | 32.707 | 31 | −335013.76364 | −0.972 | 0.0016 |
| Our DFT code | r2scan+rvv10 | 500 | Tl8Bi6Sb26 | 32.713 | 31 | −335013.76634 | −0.950 | 0.0006 |
| Our DFT code | r2scan+rvv10 | 500 | Tl8Bi6Sb26 | 33.489 | 31 | −335013.25437 | −1.040 | 0.0124 |
| Our DFT code | r2scan+rvv10 | 500 | Tl8Bi6Sb26 | 33.489 | 31 | −335013.25464 | −1.041 | 0.0016 |
| Our DFT code | r2scan+rvv10 | 500 | Tl8Bi6Sb26 | 33.057 | 31 | −335013.34423 | −0.573 | 0.0023 |
| Our DFT code | r2scan+rvv10 | 500 | Tl8Bi6Sb26 | 32.766 | 31 | −335013.35881 | −0.323 | 0.0008 |
| Our DFT code | r2scan+rvv10 | 500 | Tl8Bi6Sb26 | 32.719 | 31 | −335013.35872 | −0.303 | 0.0016 |
| Our DFT code | r2scan+rvv10 | 500 | Tl8Bi6Sb26 | 32.708 | 31 | −335013.35855 | −0.299 | 0.0025 |
| Our DFT code | r2scan+rvv10 | 500 | Tl8Bi6Sb26 | 32.303 | 31 | −335014.17769 | −0.840 | 0.0008 |
| Our DFT code | r2scan+rvv10 | 500 | Tl8Bi6Sb26 | 33.108 | 31 | −335013.33295 | −1.031 | 0.0020 |
| Our DFT code | r2scan+rvv10 | 500 | Tl8Bi6Sb26 | 33.049 | 31 | −335013.33416 | −0.983 | 0.0015 |
| Our DFT code | r2scan+rvv10 | 500 | Tl8Bi6Sb26 | 32.945 | 31 | −335013.33331 | −0.909 | 0.0008 |
| Our DFT code | r2scan+rvv10 | 500 | Tl8Bi6Sb26 | 32.510 | 31 | −335013.97746 | −0.900 | 0.0015 |
